# Charges and bonding: Rb3Cu2SeBr3, polymorph S15

Calculated with VASP (r²SCAN+rVV10, r²SCAN and HSE06).

The nominal charges in Rb3Cu2SeBr3 are Rb +1, Cu +1, Se -2 and Br -1.

Charges and bonding of Rb3Cu2SeBr3 in polymorph S15
Structure: S15 (P1), 36 atoms
Method: Bader basins of the density in r²SCAN with rVV10, by critic2

Bader charges (e) and basin volumes (Å³), as each element's mean (± is the change with lighter settings and to HSE06, and at least 0.01)
Rb: +0.84 ± 0.01, nominal charge +1, volume 30.1
Cu: +0.29 ± 0.01, nominal charge +1, volume 13.3, sites from +0.20 to +0.39
Se: -0.62 ± 0.01, nominal charge -2, volume 29.5, sites from -0.65 to -0.60
Br: -0.82 ± 0.01, nominal charge -1, volume 49.6, sites from -0.84 to -0.75
Nominal charges are assumed with the formula, for every polymorph alike, and need not be this structure's oxidation states

Hirshfeld charges (e), as each element's mean
Rb +0.27, Cu +0.09, Se -0.18, Br -0.27

Least density on the line between neighbours (e/Å³), as a mean, with their mean distance and the ELF there
Cu–Se: 0.43 at 2.44 Å, ELF 0.32
Cu–Br: 0.31 at 2.57 Å, ELF 0.19
Cu–Cu: 0.24 at 2.64 Å, ELF 0.20
Rb–Br: 0.07 at 3.43 Å, ELF 0.04
Rb–Se: 0.07 at 3.43 Å, ELF 0.04

Range of the smooth density's electrostatic energy at the nuclei, among each element's sites (eV; not core levels: no exchange, correlation or one-centre terms)
Rb 0.22, Cu 0.45, Se 0.23, Br 0.11

Wall time and hardware
Rough PBE steps, only to start the orbitals (for the charges), in VASP at 600 eV, 36 atoms of S15 (P1), 11 k-points, 186 bands: 827 s on 16 CPU cores (Intel(R) Xeon(R) Processor)
r²SCAN+rVV10, self-consistent (for the charges), in VASP at 600 eV, 36 atoms of S15 (P1), 11 k-points, 186 bands: 2049 s on 16 CPU cores (Intel(R) Xeon(R) Processor)
r²SCAN+rVV10, ELF of converged orbitals (for the charges), in VASP at 600 eV, 36 atoms of S15 (P1), 11 k-points, 188 bands: 16 s on 16 CPU cores (Intel(R) Xeon(R) Processor)
Rough PBE steps, only to start the orbitals (for the charges' error bars; the 2 starts that it took to settle the electrons), in VASP at 500 eV, 36 atoms of S15 (P1), 4 k-points, 188 bands: 532 s on 16 CPU cores (AMD EPYC)
r²SCAN, self-consistent (for the charges' error bars), in VASP at 500 eV, 36 atoms of S15 (P1), 4 k-points, 188 bands: 509 s on 16 CPU cores (AMD EPYC)
HSE06, self-consistent from converged r²SCAN orbitals (for the charges' error bars), in VASP at 500 eV, 36 atoms of S15 (P1), 4 k-points, 164 bands: 2265 s on 16 CPU cores (AMD EPYC)
Bader basins in critic2, 36 atoms of S15 (P1), grid 72×100×540: 14.0 s with 16 CPU threads (Intel(R) Xeon(R) Processor)
Hirshfeld charges in critic2, 36 atoms of S15 (P1), grid 72×100×540: 22.8 s with 16 CPU threads (Intel(R) Xeon(R) Processor)
